# Thermoelectric transport: Au5I4Cl, polymorph S531

The nominal charges in Au5I4Cl are Au +1, I -1 and Cl -1.

Seebeck coefficient from the bands alone at 300 K, by net doping, for S531 with a gap of 2.03 eV, in μV/K (VASP, r²SCAN without spin–orbit coupling; BoltzTraP2; ± is the largest change with a tenth of the k-points left out)
| State | Carriers | 10¹⁸ per cm³ | 10¹⁹ | 10²⁰ | 10¹⁹, with the rate following the density of states |
| --- | --- | --- | --- | --- | --- |
| S531 | holes | +401 | +209 ± 1 | +69 | +168 |
| S531 | electrons | −577 | −380 ± 1 | −193 | −343 |

No power factor or zT
Neither is given for holes and electrons, since their scattering wasn't calculated.
